# A search for the voltage window for S267: BaEuZnBr6

Its self-consistent runs, the preliminary ones and those for corrections included. Energies and band edges depend on the cutoff and k-points, and different programs and functionals share no zero
| Program | Functional | Cutoff (eV) | Cell | Å³/atom | k-points | Energy (eV) | Pressure (GPa) | Largest force (eV/Å) |
| --- | --- | --- | --- | --- | --- | --- | --- | --- |
| VASP | r2scan+rvv10 (spin) | 500 | Ba4Br8 | 34.482 | 6 | −244.60674 |  | 0.0300 |
| VASP | r2scan+rvv10 | 600 | Ba4Br8 | 33.642 | 6 | −244.63728 | 0.013 | 0.0061 |
| VASP | r2scan+rvv10 | 600 | Ba4Br8 | 33.642 | 16 | −244.64336 | 0.026 | 0.0075 |
| VASP | r2scan+rvv10 (spin) | 500 | Eu8Br16 | 32.892 | 5 | −575.89400 |  | 0.0351 |
| VASP | r2scan+rvv10 (spin) | 600 | Eu8Br16 | 31.747 | 5 | −576.12667 | 0.029 | 0.0188 |
| VASP | r2scan+rvv10 (spin) | 500 | Eu8Br16 | 31.747 | 5 | −575.94021 |  | 0.0166 |
| VASP | r2scan+rvv10 (spin) | 500 | Eu8Br16 | 31.747 | 5 | −575.97480 |  | 0.0175 |
| VASP | r2scan+rvv10 (spin) | 500 | Eu8Br16 | 31.747 | 5 | −575.94201 |  | 0.0179 |
| VASP | r2scan+rvv10 (spin) | 500 | Eu8Br16 | 31.747 | 5 | −575.94443 |  | 0.0177 |
| VASP | r2scan+rvv10 (spin) | 500 | Eu8Br16 | 31.747 | 5 | −575.94286 |  | 0.0166 |
| VASP | r2scan+rvv10 (spin) | 600 | Eu8Br16 | 31.747 | 12 | −576.12794 | −0.003 | 0.0186 |
| VASP | r2scan+rvv10 (spin) | 500 | Zn16Br32 | 32.265 | 3 | −602.11630 |  | 0.0382 |
| VASP | r2scan+rvv10 | 600 | Zn16Br32 | 28.882 | 3 | −602.57816 | −0.003 | 0.0070 |
| VASP | r2scan+rvv10 | 600 | Zn16Br32 | 28.882 | 5 | −602.65018 | −0.055 | 0.0078 |
| VASP | r2scan+rvv10 (spin) | 500 | Eu4Br8 | 33.981 | 6 | −287.91172 |  | 0.0349 |
| VASP | r2scan+rvv10 (spin) | 600 | Eu4Br8 | 32.757 | 6 | −288.01059 | 0.040 | 0.0158 |
| VASP | r2scan+rvv10 (spin) | 500 | Eu4Br8 | 32.757 | 6 | −287.94440 |  | 0.0161 |
| VASP | r2scan+rvv10 (spin) | 500 | Eu4Br8 | 32.757 | 6 | −287.95065 |  | 0.0157 |
| VASP | r2scan+rvv10 (spin) | 500 | Eu4Br8 | 32.757 | 6 | −287.93960 |  | 0.0155 |
| VASP | r2scan+rvv10 (spin) | 500 | Eu4Br8 | 32.757 | 6 | −287.93954 |  | 0.0162 |
| VASP | r2scan+rvv10 (spin) | 500 | Eu8Br16 | 32.757 | 5 | −575.87692 |  | 0.0151 |
| VASP | r2scan+rvv10 (spin) | 500 | Eu4Br8 | 32.757 | 8 | −287.95217 |  | 0.0156 |
| VASP | r2scan+rvv10 (spin) | 500 | Eu8Br16 | 32.757 | 5 | −575.87026 |  | 0.0140 |
| VASP | r2scan+rvv10 (spin) | 500 | Eu4Br8 | 32.757 | 8 | −287.94984 |  | 0.0155 |
| VASP | r2scan+rvv10 (spin) | 600 | Eu4Br8 | 32.757 | 16 | −288.02961 | 0.004 | 0.0125 |
| VASP | r2scan+rvv10 (spin) | 500 | Ba4Zn4Br16 | 33.444 | 5 | −395.18723 |  | 0.0724 |
| VASP | r2scan+rvv10 | 600 | Ba4Zn4Br16 | 32.466 | 5 | −395.26262 | 0.011 | 0.0147 |
| VASP | r2scan+rvv10 | 600 | Ba4Zn4Br16 | 32.466 | 12 | −395.26318 | 0.044 | 0.0153 |
| VASP | r2scan+rvv10 (spin) | 500 | Li1Br1 | 20.878 | 10 | −20.60768 |  | 0.0000 |
| VASP | r2scan+rvv10 | 600 | Li1Br1 | 20.242 | 8 | −20.60864 | 0.021 | 0.0000 |
| VASP | r2scan+rvv10 | 600 | Li1Br1 | 20.242 | 29 | −20.61835 | −0.082 | 0.0000 |
| VASP | r2scan+rvv10 (spin) | 500 | Eu4Br8 | 33.642 | 8 | −287.90080 |  | 0.0556 |
| VASP | r2scan+rvv10 (spin) | 600 | Eu4Br8 | 31.947 | 6 | −288.04543 | 0.006 | 0.0074 |
| VASP | r2scan+rvv10 (spin) | 500 | Eu4Br8 | 31.947 | 8 | −287.95705 |  | 0.0110 |
| VASP | r2scan+rvv10 (spin) | 500 | Eu4Br8 | 31.947 | 8 | −287.97253 |  | 0.0063 |
| VASP | r2scan+rvv10 (spin) | 500 | Eu4Br8 | 31.947 | 8 | −287.95736 |  | 0.0059 |
| VASP | r2scan+rvv10 (spin) | 500 | Eu4Br8 | 31.947 | 8 | −287.95658 |  | 0.0110 |
| VASP | r2scan+rvv10 (spin) | 500 | Eu8Br16 | 31.947 | 5 | −575.93609 |  | 0.0099 |
| VASP | r2scan+rvv10 (spin) | 500 | Eu4Br8 | 31.947 | 10 | −287.97307 |  | 0.0067 |
| VASP | r2scan+rvv10 (spin) | 600 | Eu4Br8 | 31.947 | 22 | −288.05189 | −0.028 | 0.0074 |
| VASP | r2scan+rvv10 (spin) | 500 | Li8Zn4Br16 | 24.641 | 5 | −315.55902 |  | 0.0665 |
| VASP | r2scan+rvv10 | 600 | Li8Zn4Br16 | 24.162 | 4 | −315.56121 | −0.015 | 0.0238 |
| VASP | r2scan+rvv10 | 600 | Li8Zn4Br16 | 24.162 | 12 | −315.63066 | −0.056 | 0.0235 |
